# A search for the voltage window for S32: TlAgAs3AuO9

Its self-consistent runs, the preliminary ones and those for corrections included. Energies and band edges depend on the cutoff and k-points, and different programs and functionals share no zero
| Program | Functional | Cutoff (eV) | Cell | Å³/atom | k-points | Energy (eV) | Pressure (GPa) | Largest force (eV/Å) |
| --- | --- | --- | --- | --- | --- | --- | --- | --- |
| VASP | r2scan+rvv10 (spin) | 500 | Ag2As2O6 | 11.935 | 10 | −111.01856 |  | 0.0536 |
| VASP | r2scan+rvv10 | 600 | Ag2As2O6 | 11.796 | 10 | −111.06382 | −0.018 | 0.0088 |
| VASP | r2scan+rvv10 | 600 | Ag2As2O6 | 11.796 | 36 | −111.06503 | −0.004 | 0.0078 |
| VASP | r2scan+rvv10 | 600 | Ag2As2O6 | 11.796 | 35 | −111.06518 | −0.006 | 0.0077 |
| VASP | r2scan+rvv10 (spin) | 500 | As4O12Tl2 | 12.774 | 8 | −254.77823 |  | 0.0835 |
| VASP | r2scan+rvv10 | 600 | As4O12Tl2 | 12.585 | 8 | −254.80354 | −0.042 | 0.0147 |
| VASP | r2scan+rvv10 | 600 | As4O12Tl2 | 12.585 | 17 | −254.80524 | −0.008 | 0.0312 |
| VASP | r2scan+rvv10 (spin) | 500 | Ag1Au1 | 17.604 | 24 | −68.32530 |  | 0.0000 |
| VASP | r2scan+rvv10 | 600 | Ag1Au1 | 17.096 | 60 | −68.33997 | −0.060 | 0.0000 |
| VASP | r2scan+rvv10 (spin) | 500 | Ag1Au1 | 17.096 | 120 | −68.32110 |  | 0.0000 |
| VASP | r2scan+rvv10 | 500 | Ag1Au1 | 17.096 | 120 | −68.32110 |  | 0.0000 |
| VASP | r2scan+rvv10 | 600 | Ag1Au1 | 17.096 | 275 | −68.34628 | −0.111 | 0.0000 |
| VASP | r2scan+rvv10 (spin) | 500 | Ag1Au3 | 17.686 | 10 | −167.12751 |  | 0.0000 |
| VASP | r2scan+rvv10 | 600 | Ag1Au3 | 17.173 | 10 | −167.26592 | −0.049 | 0.0000 |
| VASP | r2scan+rvv10 (spin) | 500 | Ag1Au3 | 17.173 | 28 | −167.25252 |  | 0.0000 |
| VASP | r2scan+rvv10 | 500 | Ag1Au3 | 17.173 | 28 | −167.25252 |  | 0.0000 |
| VASP | r2scan+rvv10 | 600 | Ag1Au3 | 17.173 | 70 | −167.28476 | −0.105 | 0.0000 |
| VASP | r2scan+rvv10 (spin) | 500 | Li2As2O6 | 9.492 | 14 | −89.01656 |  | 0.0534 |
| VASP | r2scan+rvv10 | 600 | Li2As2O6 | 9.373 | 10 | −89.03246 | −0.016 | 0.0136 |
| VASP | r2scan+rvv10 | 600 | Li2As2O6 | 9.373 | 40 | −89.03266 | −0.016 | 0.0137 |
| VASP | r2scan+rvv10 (spin) | 500 | Ag4Au3 | 17.611 | 16 | −224.06840 |  | 0.0350 |
| VASP | r2scan+rvv10 | 600 | Ag4Au3 | 17.110 | 21 | −223.78952 | 0.028 | 0.0051 |
| VASP | r2scan+rvv10 (spin) | 500 | Ag4Au3 | 17.110 | 47 | −223.76349 |  | 0.0634 |
| VASP | r2scan+rvv10 | 500 | Ag4Au3 | 17.110 | 47 | −223.76349 |  | 0.0600 |
| VASP | r2scan+rvv10 | 600 | Ag4Au3 | 17.110 | 83 | −223.83519 | −0.190 | 0.0637 |
| VASP | r2scan+rvv10 (spin) | 500 | Ag4Au6 | 17.627 | 8 | −371.96449 |  | 0.0350 |
| VASP | r2scan+rvv10 | 600 | Ag4Au6 | 17.082 | 12 | −372.35796 | 0.137 | 0.0029 |
| VASP | r2scan+rvv10 (spin) | 500 | Ag4Au6 | 17.082 | 28 | −372.26657 |  | 0.0187 |
| VASP | r2scan+rvv10 | 500 | Ag4Au6 | 17.082 | 28 | −372.26657 |  | 0.0211 |
| VASP | r2scan+rvv10 | 600 | Ag4Au6 | 17.082 | 44 | −372.32102 | 0.354 | 0.0328 |
| VASP | r2scan+rvv10 (spin) | 500 | As8O20 | 12.287 | 9 | −264.60249 |  | 0.0824 |
| VASP | r2scan+rvv10 | 600 | As8O20 | 12.138 | 6 | −264.63258 | −0.054 | 0.0322 |
| VASP | r2scan+rvv10 | 600 | As8O20 | 12.138 | 18 | −264.64078 | −0.045 | 0.0331 |
| VASP | r2scan+rvv10 (spin) | 500 | Tl2As2O6 | 16.963 | 8 | −181.20661 |  | 0.0453 |
| VASP | r2scan+rvv10 | 600 | Tl2As2O6 | 15.714 | 5 | −181.25794 | −0.078 | 0.0045 |
| VASP | r2scan+rvv10 | 600 | Tl2As2O6 | 15.641 | 5 | −181.25837 | 0.019 | 0.0017 |
| VASP | r2scan+rvv10 | 600 | Tl2As2O6 | 15.641 | 35 | −181.25977 | −0.020 | 0.0023 |
| VASP | r2scan+rvv10 (spin) | 500 | Tl2As2O8 | 11.697 | 8 | −194.09314 |  | 0.0616 |
| VASP | r2scan+rvv10 | 600 | Tl2As2O8 | 11.624 | 8 | −194.09151 | −0.000 | 0.0039 |
| VASP | r2scan+rvv10 | 600 | Tl2As2O8 | 11.624 | 26 | −194.09988 | 0.033 | 0.0048 |
| VASP | r2scan+rvv10 (spin) | 500 | Ag2As4O12 | 11.050 | 12 | −183.73576 |  | 0.1357 |
| VASP | r2scan+rvv10 (spin) | 600 | Ag2As4O12 | 10.905 | 12 | −183.79671 | 0.074 | 0.0235 |
| VASP | r2scan+rvv10 (spin) | 600 | Ag2As4O12 | 10.905 | 44 | −183.79995 | 0.014 | 0.0261 |
| VASP | r2scan+rvv10 | 500 | Ag2As4O12 | 10.905 | 18 | −183.56341 |  | 0.1551 |
| VASP | r2scan+rvv10 (spin) | 500 | Ag2As4O12 | 10.905 | 18 | −183.76260 |  | 0.0229 |
| VASP | r2scan+rvv10 (spin) | 500 | Ag2As4O12 | 10.905 | 18 | −183.80134 |  | 0.0609 |
| VASP | r2scan+rvv10 (spin) | 500 | Ag4As8O24 | 10.905 | 11 | −367.53576 |  | 0.0407 |
| VASP | r2scan+rvv10 (spin) | 500 | Ag2As4O12 | 10.905 | 18 | −183.76306 |  | 0.0247 |
| VASP | r2scan+rvv10 (spin) | 500 | Ag4As8O24 | 10.905 | 11 | −367.63813 |  | 0.0614 |
| VASP | r2scan+rvv10 (spin) | 600 | Ag2As4O12 | 10.905 | 34 | −183.83795 | −0.070 | 0.0608 |

Further known sources of error: forms, sites, paths or phases that the search missed.
